# A shear to the peak of the stress for S26: Li5H2NO2

Its self-consistent runs. A gap that is reported also takes in k-points off these meshes
| Program | Functional | Cutoff (eV) | Cell | Å³/atom | k-points | Energy (eV) | Band edges on its mesh (eV) | Pressure (GPa) | Largest force (eV/Å) |
| --- | --- | --- | --- | --- | --- | --- | --- | --- | --- |
| Our DFT code | r2scan+rvv10 | 500 | Li30O12N6H12 | 7.760 | 21 | −15521.78595 | 2.4325 6.4430 | −0.253 | 0.0011 |
| Our DFT code | r2scan+rvv10 | 500 | Li30O12N6H12 | 7.837 | 21 | −15521.75683 | 2.3457 6.3229 | −0.881 | 0.0018 |
| Our DFT code | r2scan+rvv10 | 500 | Li30O12N6H12 | 7.837 | 21 | −15521.75466 | 2.3652 6.3265 | −0.895 | 0.0009 |
| Our DFT code | r2scan+rvv10 | 500 | Li30O12N6H12 | 7.837 | 21 | −15521.76718 | 2.3705 6.2972 | −0.703 | 0.0005 |
| Our DFT code | r2scan+rvv10 | 500 | Li30O12N6H12 | 7.760 | 21 | −15521.77782 | 2.4414 6.4376 | −0.260 | 0.0020 |
| Our DFT code | r2scan+rvv10 | 500 | Li30O12N6H12 | 7.760 | 21 | −15521.78015 | 2.4302 6.4442 | −0.249 | 0.0012 |
| Our DFT code | r2scan+rvv10 | 500 | Li30O12N6H12 | 7.727 | 21 | −15521.78761 | 2.4640 6.4949 | 0.011 | 0.0010 |
| Our DFT code | r2scan+rvv10 | 500 | Li30O12N6H12 | 7.729 | 21 | −15521.78761 | 2.4624 6.4925 | −0.002 | 0.0018 |
| Our DFT code | r2scan+rvv10 | 500 | Li30O12N6H12 | 7.636 | 21 | −15521.67571 | 2.5442 6.5967 | 0.895 | 0.0016 |
| Our DFT code | r2scan+rvv10 | 500 | Li30O12N6H12 | 7.737 | 21 | −15521.69467 | 2.4462 6.4315 | 0.047 | 0.0025 |
| Our DFT code | r2scan+rvv10 | 500 | Li30O12N6H12 | 7.746 | 21 | −15521.69529 | 2.4398 6.4144 | 0.004 | 0.0004 |
| Our DFT code | r2scan+rvv10 | 500 | Li30O12N6H12 | 7.747 | 21 | −15521.69529 | 2.4395 6.4133 | −0.002 | 0.0019 |
| Our DFT code | r2scan+rvv10 | 500 | Li30O12N6H12 | 7.770 | 21 | −15521.41633 | 2.3826 6.1765 | 0.355 | 0.0025 |
| Our DFT code | r2scan+rvv10 | 500 | Li30O12N6H12 | 7.819 | 21 | −15521.43267 | 2.3276 6.0771 | 0.132 | 0.0009 |
| Our DFT code | r2scan+rvv10 | 500 | Li30O12N6H12 | 7.852 | 21 | −15521.43774 | 2.2890 6.0028 | 0.016 | 0.0009 |
| Our DFT code | r2scan+rvv10 | 500 | Li30O12N6H12 | 7.860 | 21 | −15521.43826 | 2.2785 5.9791 | −0.003 | 0.0003 |
| Our DFT code | r2scan+rvv10 | 500 | Li30O12N6H12 | 7.874 | 21 | −15521.44284 | 2.2555 5.9484 | −0.049 | 0.0007 |
| Our DFT code | r2scan+rvv10 | 500 | Li30O12N6H12 | 7.923 | 21 | −15521.44136 | 2.2003 5.8926 | −0.266 | 0.0024 |
| Our DFT code | r2scan+rvv10 | 500 | Li30O12N6H12 | 7.880 | 21 | −15521.45076 | 2.2397 5.9558 | −0.081 | 0.0013 |
| Our DFT code | r2scan+rvv10 | 500 | Li30O12N6H12 | 7.871 | 21 | −15521.45163 | 2.2444 5.9744 | −0.036 | 0.0008 |
| Our DFT code | r2scan+rvv10 | 500 | Li30O12N6H12 | 7.864 | 21 | −15521.45178 | 2.2486 5.9880 | 0.000 | 0.0008 |
| Our DFT code | r2scan+rvv10 | 500 | Li30O12N6H12 | 7.738 | 21 | −15521.75559 | 2.4510 6.4623 | −0.021 | 0.0009 |
| Our DFT code | r2scan+rvv10 | 500 | Li30O12N6H12 | 7.735 | 21 | −15521.75563 | 2.4522 6.4674 | −0.007 | 0.0015 |
| Our DFT code | r2scan+rvv10 | 500 | Li30O12N6H12 | 7.734 | 21 | −15521.75563 | 2.4532 6.4687 | 0.001 | 0.0006 |
| Our DFT code | r2scan+rvv10 | 500 | Li30O12N6H12 | 7.758 | 21 | −15521.57289 | 2.4187 6.3168 | 0.110 | 0.0006 |
| Our DFT code | r2scan+rvv10 | 500 | Li30O12N6H12 | 7.773 | 21 | −15521.57403 | 2.4044 6.2879 | 0.024 | 0.0011 |
| Our DFT code | r2scan+rvv10 | 500 | Li30O12N6H12 | 7.778 | 21 | −15521.57412 | 2.4006 6.2782 | 0.005 | 0.0011 |
| Our DFT code | r2scan+rvv10 | 500 | Li30O12N6H12 | 7.762 | 21 | −15521.63981 | 2.4217 6.3504 | −0.014 | 0.0009 |
| Our DFT code | r2scan+rvv10 | 500 | Li30O12N6H12 | 7.760 | 21 | −15521.63985 | 2.4233 6.3551 | −0.004 | 0.0015 |
| Our DFT code | r2scan+rvv10 | 500 | Li30O12N6H12 | 7.793 | 21 | −15521.50200 | 2.3726 6.1951 | 0.066 | 0.0006 |
| Our DFT code | r2scan+rvv10 | 500 | Li30O12N6H12 | 7.807 | 21 | −15521.50274 | 2.3575 6.1666 | 0.002 | 0.0014 |
